# Phonons of S5 in DFT: PtPb3Cl10

Calculated with VASP (r²SCAN+rVV10) and phonopy.

## The displacements

| Run | Atom | Displacement (Å) | Energy above the undisplaced cell (meV) | Restoring force over displacement (eV/Å²) | Electronic steps |
| --- | --- | --- | --- | --- | --- |
| 1 | Cl 1 | 0.0146 0.0136 −0.0000 | 0.51 | 3.483 | 10 |
| 2 | Cl 1 | −0.0007 −0.0114 0.0164 | 0.89 | 2.938 | 10 |
| 3 | Cl 1 | 0.0070 −0.0113 −0.0150 | 0.46 | 2.105 | 10 |
| 4 | Cl 4 | 0.0146 0.0136 −0.0000 | 1.52 | 6.959 | 9 |
| 5 | Cl 4 | −0.0007 −0.0114 0.0164 | 0.96 | 5.289 | 10 |
| 6 | Cl 4 | 0.0070 −0.0113 −0.0150 | 1.38 | 6.700 | 9 |
| 7 | Cl 7 | 0.0146 0.0136 −0.0000 | 1.16 | 5.880 | 10 |
| 8 | Cl 7 | −0.0007 −0.0114 0.0164 | 1.31 | 7.146 | 40 |
| 9 | Cl 7 | 0.0070 −0.0113 −0.0150 | 1.12 | 4.872 | 10 |
| 10 | Cl 10 | 0.0146 0.0136 −0.0000 | 0.52 | 2.779 | 10 |
| 11 | Cl 10 | −0.0007 −0.0114 0.0164 | 0.62 | 3.927 | 10 |
| 12 | Cl 10 | 0.0070 −0.0113 −0.0150 | 0.96 | 3.924 | 10 |
| 13 | Cl 13 | 0.0146 0.0136 −0.0000 | 0.69 | 3.381 | 10 |
| 14 | Cl 13 | −0.0007 −0.0114 0.0164 | 0.57 | 2.670 | 10 |
| 15 | Cl 13 | 0.0070 −0.0113 −0.0150 | 0.55 | 3.181 | 10 |
| 16 | Cl 16 | 0.0146 0.0136 −0.0000 | 0.28 | 3.499 | 10 |
| 17 | Cl 16 | −0.0007 −0.0114 0.0164 | 1.47 | 4.250 | 10 |
| 18 | Cl 16 | 0.0070 −0.0113 −0.0150 | 0.38 | 2.215 | 9 |
| 19 | Cl 25 | 0.0146 0.0136 −0.0000 | 1.79 | 9.603 | 10 |
| 20 | Cl 25 | −0.0007 −0.0114 0.0164 | 0.36 | 2.384 | 10 |
| 21 | Cl 25 | 0.0070 −0.0113 −0.0150 | 0.56 | 4.301 | 10 |
| 22 | Cl 28 | 0.0146 0.0136 −0.0000 | 2.06 | 8.178 | 10 |
| 23 | Cl 28 | −0.0007 −0.0114 0.0164 | 0.82 | 3.711 | 10 |
| 24 | Cl 28 | 0.0070 −0.0113 −0.0150 | 1.11 | 4.188 | 10 |
| 25 | Cl 43 | 0.0146 0.0136 −0.0000 | 0.52 | 3.932 | 10 |
| 26 | Cl 43 | −0.0007 −0.0114 0.0164 | 1.67 | 6.953 | 9 |
| 27 | Cl 43 | 0.0070 −0.0113 −0.0150 | 1.80 | 9.734 | 8 |
| 28 | Cl 46 | 0.0146 0.0136 −0.0000 | 0.42 | 2.360 | 10 |
| 29 | Cl 46 | −0.0007 −0.0114 0.0164 | 1.87 | 8.549 | 10 |
| 30 | Cl 46 | 0.0070 −0.0113 −0.0150 | 1.01 | 6.141 | 10 |
| 31 | Pt 61 | 0.0146 0.0136 −0.0000 | 5.18 | 25.939 | 10 |
| 32 | Pt 61 | −0.0007 −0.0114 0.0164 | 5.08 | 25.407 | 10 |
| 33 | Pt 61 | 0.0070 −0.0113 −0.0150 | 5.45 | 27.251 | 10 |
| 34 | Pt 64 | 0.0146 0.0136 −0.0000 | 5.32 | 26.588 | 10 |
| 35 | Pt 64 | −0.0007 −0.0114 0.0164 | 5.41 | 27.062 | 40 |
| 36 | Pt 64 | 0.0070 −0.0113 −0.0150 | 5.33 | 26.657 | 10 |
| 37 | Pb 67 | 0.0146 0.0136 −0.0000 | 0.96 | 3.796 | 10 |
| 38 | Pb 67 | −0.0007 −0.0114 0.0164 | 0.57 | 3.692 | 10 |
| 39 | Pb 67 | 0.0070 −0.0113 −0.0150 | 0.87 | 4.166 | 10 |
| 40 | Pb 73 | 0.0146 0.0136 −0.0000 | 0.83 | 3.245 | 10 |
| 41 | Pb 73 | −0.0007 −0.0114 0.0164 | 0.26 | 3.144 | 10 |
| 42 | Pb 73 | 0.0070 −0.0113 −0.0150 | 0.55 | 2.423 | 10 |
| 43 | Pb 79 | 0.0146 0.0136 −0.0000 | 0.70 | 3.328 | 10 |
| 44 | Pb 79 | −0.0007 −0.0114 0.0164 | 0.91 | 5.024 | 10 |
| 45 | Pb 79 | 0.0070 −0.0113 −0.0150 | 0.79 | 4.022 | 10 |
| 46 | Cl 1 | −0.0146 −0.0136 0.0000 | 0.87 | 3.385 | 9 |
| 47 | Cl 1 | 0.0007 0.0114 −0.0164 | 0.31 | 3.015 | 10 |
| 48 | Cl 1 | −0.0070 0.0113 0.0150 | 0.39 | 2.124 | 10 |
| 49 | Cl 4 | −0.0146 −0.0136 0.0000 | 1.31 | 7.228 | 10 |
| 50 | Cl 4 | 0.0007 0.0114 −0.0164 | 1.13 | 5.138 | 8 |
| 51 | Cl 4 | −0.0070 0.0113 0.0150 | 1.25 | 6.474 | 10 |
| 52 | Cl 7 | −0.0146 −0.0136 0.0000 | 1.15 | 5.683 | 10 |
| 53 | Cl 7 | 0.0007 0.0114 −0.0164 | 1.61 | 7.481 | 40 |
| 54 | Cl 7 | −0.0070 0.0113 0.0150 | 0.86 | 5.020 | 10 |
| 55 | Cl 10 | −0.0146 −0.0136 0.0000 | 0.60 | 2.805 | 9 |
| 56 | Cl 10 | 0.0007 0.0114 −0.0164 | 0.99 | 4.128 | 10 |
| 57 | Cl 10 | −0.0070 0.0113 0.0150 | 0.61 | 3.920 | 10 |
| 58 | Cl 13 | −0.0146 −0.0136 0.0000 | 0.69 | 3.495 | 10 |
| 59 | Cl 13 | 0.0007 0.0114 −0.0164 | 0.51 | 2.691 | 9 |
| 60 | Cl 13 | −0.0070 0.0113 0.0150 | 0.74 | 3.247 | 10 |
| 61 | Cl 16 | −0.0146 −0.0136 0.0000 | 1.12 | 3.476 | 10 |
| 62 | Cl 16 | 0.0007 0.0114 −0.0164 | 0.22 | 4.186 | 9 |
| 63 | Cl 16 | −0.0070 0.0113 0.0150 | 0.52 | 2.247 | 10 |
| 64 | Cl 25 | −0.0146 −0.0136 0.0000 | 1.95 | 9.110 | 9 |
| 65 | Cl 25 | 0.0007 0.0114 −0.0164 | 0.60 | 2.391 | 10 |
| 66 | Cl 25 | −0.0070 0.0113 0.0150 | 1.17 | 4.309 | 10 |
| 67 | Cl 28 | −0.0146 −0.0136 0.0000 | 1.30 | 8.631 | 10 |
| 68 | Cl 28 | 0.0007 0.0114 −0.0164 | 0.68 | 3.750 | 9 |
| 69 | Cl 28 | −0.0070 0.0113 0.0150 | 0.58 | 4.235 | 10 |
| 70 | Cl 43 | −0.0146 −0.0136 0.0000 | 1.06 | 3.979 | 9 |
| 71 | Cl 43 | 0.0007 0.0114 −0.0164 | 1.19 | 7.319 | 10 |
| 72 | Cl 43 | −0.0070 0.0113 0.0150 | 1.98 | 9.156 | 10 |
| 73 | Cl 46 | −0.0146 −0.0136 0.0000 | 0.54 | 2.404 | 10 |
| 74 | Cl 46 | 0.0007 0.0114 −0.0164 | 1.67 | 9.138 | 10 |
| 75 | Cl 46 | −0.0070 0.0113 0.0150 | 1.39 | 5.846 | 10 |
| 76 | Pb 67 | −0.0146 −0.0136 0.0000 | 0.54 | 3.728 | 10 |
| 77 | Pb 67 | 0.0007 0.0114 −0.0164 | 0.95 | 3.868 | 10 |
| 78 | Pb 67 | −0.0070 0.0113 0.0150 | 0.81 | 4.233 | 10 |
| 79 | Pb 73 | −0.0146 −0.0136 0.0000 | 0.44 | 3.159 | 10 |
| 80 | Pb 73 | 0.0007 0.0114 −0.0164 | 1.00 | 3.169 | 10 |
| 81 | Pb 73 | −0.0070 0.0113 0.0150 | 0.40 | 2.325 | 10 |
| 82 | Pb 79 | −0.0146 −0.0136 0.0000 | 0.61 | 3.281 | 10 |
| 83 | Pb 79 | 0.0007 0.0114 −0.0164 | 1.13 | 5.212 | 10 |
| 84 | Pb 79 | −0.0070 0.0113 0.0150 | 0.81 | 4.024 | 9 |
| 85 | Pt 61 | −0.0146 −0.0136 0.0000 | 5.18 | 25.938 | 10 |
| 86 | Pt 61 | 0.0007 0.0114 −0.0164 | 5.08 | 25.408 | 10 |
| 87 | Pt 61 | −0.0070 0.0113 0.0150 | 5.45 | 27.252 | 10 |
| 88 | Pt 64 | −0.0146 −0.0136 0.0000 | 5.32 | 26.589 | 10 |
| 89 | Pt 64 | 0.0007 0.0114 −0.0164 | 5.41 | 27.061 | 40 |
| 90 | Pt 64 | −0.0070 0.0113 0.0150 | 5.33 | 26.656 | 10 |

## The run that the report quotes

```
DAV:  34    -0.174817007529E+04    0.48167E-08   -0.72554E-09   520   0.372E-04    0.364E-03
DAV:  35    -0.174817007529E+04    0.27212E-08   -0.60776E-09   520   0.381E-04    0.366E-03
DAV:  36    -0.174817007529E+04   -0.23865E-08   -0.45071E-09   496   0.316E-04    0.369E-03
DAV:  37    -0.174817007530E+04   -0.15571E-08   -0.34592E-09   496   0.294E-04    0.370E-03
DAV:  38    -0.174817007529E+04    0.15716E-08   -0.28870E-09   496   0.230E-04    0.372E-03
DAV:  39    -0.174817007529E+04   -0.33469E-09   -0.21545E-09   496   0.280E-04    0.370E-03
DAV:  40    -0.174817007528E+04    0.14756E-07   -0.32985E-09   496   0.363E-04
   1 F= -.17481701E+04 E0= -.17481701E+04  d E =-.998053E-52
```

```
  FREE ENERGIE OF THE ION-ELECTRON SYSTEM (eV)
  ---------------------------------------------------
  free  energy   TOTEN  =     -1748.17007528 eV

  energy  without entropy=    -1748.17007528  energy(sigma->0) =    -1748.17007528
 POSITION                                       TOTAL-FORCE (eV/Angst)
 -----------------------------------------------------------------------------------
     12.67350     -0.90149     -7.98514         0.000054      0.017297     -0.008495
      5.89208     -0.54130      3.62980        -0.000640      0.013844     -0.008255
      4.52468     -8.95708      3.62848         0.000142      0.011513     -0.007600
     10.19671     -2.07221     -5.60358        -0.005407     -0.002252      0.002974
      3.41529     -1.71201      6.01136        -0.004048     -0.002889      0.001279
      2.04789    -10.12780      6.01004        -0.004540     -0.003080      0.003522
      5.80388    -14.89431      0.52931         0.003651     -0.120776      0.068972
      8.53869      1.93726      0.53194        -0.000585      0.000843      0.008499
      7.17129     -6.47852      0.53062        -0.000445      0.000854      0.008293
     12.35645     -7.41929     -1.86731         0.001191      0.000528      0.013462
      6.05909      0.99768     -1.86303         0.000480      0.001325      0.011742
      4.69169     -7.41811     -1.86434         0.000615      0.003126      0.008987
      6.58138     -7.56133     -7.11405         0.001570     -0.001013     -0.005673
      8.83213      1.21347      4.49923         0.002107     -0.002594     -0.004840
      7.46473     -7.20231      4.49791         0.002384     -0.004334     -0.003514
     10.97545     -1.19776     -1.26239         0.004844      0.024194     -0.020517
      9.60804     -9.61355     -1.26370         0.006788      0.023567     -0.018855
      3.31068     -1.19658     -1.25942         0.005879      0.024253     -0.020168
      8.07005     -7.87685     -3.63706         0.000929     -0.010554      0.007337
      1.28863     -7.51665      7.97788         0.001041     -0.016235      0.008255
      9.43745      0.53893     -3.63574         0.000241     -0.013966      0.007573
      7.90304     -9.41582      1.85577        -0.001994     -0.001829     -0.009703
      1.60568     -0.99886      1.86005        -0.002483      0.000787     -0.014067
      9.27045     -1.00004      1.85708        -0.002656     -0.000949     -0.011353
      6.03739      4.00059      0.10187         0.020508     -0.012674     -0.000864
      4.66999     -4.41520      0.10056         0.021015     -0.012987     -0.001064
     12.33476     -4.41638      0.09759         0.004846     -0.036811      0.033044
     12.65508     -4.25150     -6.24453        -0.033201      0.005922     -0.002297
      5.87366     -3.89130      5.37041        -0.031875      0.005654     -0.002306
      4.99031     -4.25032     -6.24156        -0.031613      0.006637     -0.003244
     10.54684     -6.70614     -6.01862         0.004021      0.003048     -0.004077
      3.76542     -6.34594      5.59632         0.004870      0.002193     -0.003505
     11.91424      1.70965     -6.01730         0.005423      0.002409     -0.005782
      8.08847     -4.52684     -5.37766         0.032466     -0.005748      0.001931
      1.30705     -4.16665      6.23727         0.034135     -0.005040      0.000961
      8.97182     -4.16783      6.23430         0.033771     -0.006015      0.001940
      9.29214     -4.00295     -0.10782        -0.018179      0.013803      0.001263
      7.92474    -12.41873     -0.10913        -0.034437     -0.010510      0.035556
      1.62737     -4.00177     -0.10485        -0.017740      0.013498      0.001051
      5.42344    -10.35541     -0.53920         0.003200     -0.111092      0.050035
      8.15825      6.47616     -0.53657         0.000051     -0.000265     -0.008587
      6.79085     -1.93963     -0.53788        -0.000098     -0.000289     -0.008408
      8.31643      4.65394      2.28417         0.010522      0.008554     -0.009557
      6.94903     -3.76185      2.28286         0.010375      0.008380     -0.009647
      5.58163    -12.17763      2.28154         0.006597      0.001533      0.118306
     10.82174     -4.49846     -3.52083         0.005854     -0.001880     -0.009870
      4.04032     -4.13826      8.09411         0.007089     -0.003187     -0.009377
      3.15697     -4.49728     -3.51786         0.006314     -0.001905     -0.009923
      7.01310     -4.65630     -2.29012        -0.010615     -0.008395      0.009763
      5.64570    -13.07208     -2.29143        -0.014435     -0.018050      0.127821
      8.38050      3.75948     -2.28880        -0.010765     -0.008597      0.009680
      9.92181     -4.27988     -8.10137        -0.006680      0.002181      0.009222
      3.14039     -3.91969      3.51357        -0.006176      0.002172      0.009216
     10.80516     -3.92087      3.51060        -0.005368      0.000936      0.009707
      4.35409      1.19540      1.25645        -0.006998     -0.024872      0.021185
      2.98669     -7.22039      1.25513        -0.005909     -0.024982      0.021556
     10.65145     -7.22157      1.25216        -0.004958     -0.025537      0.022810
      5.13000     -9.63162     -4.50649        -0.002605      0.003336      0.001669
      7.38075     -0.85682      7.10679        -0.001782      0.000044      0.003777
      6.49740     -1.21584     -4.50517        -0.002102      0.001791      0.002458
     10.37178     -4.38917     -5.81110         0.000565     -0.000643      0.000478
      3.59036     -4.02898      5.80384        -0.001932      0.001003      0.000282
      2.70701     -4.38799     -5.80813        -0.001838      0.001040      0.000328
      5.61298    -12.63625      0.01148         0.039583      0.301314     -0.448426
      8.34847      4.20671     -0.00231        -0.001558     -0.000903     -0.000093
      6.98107     -4.20907     -0.00363        -0.001584     -0.000867     -0.000115
     10.98669     -1.95978    -10.22350        -0.007735     -0.008916      0.003972
      4.20527     -1.59959      1.39144        -0.005013     -0.008701      0.005302
      2.83787    -10.01537      1.39012        -0.003064     -0.004061     -0.001315
      9.75686     -6.81856     -1.39870         0.005532      0.006477     -0.006623
      2.97544     -6.45836     10.21624         0.010077      0.011241     -0.011947
     11.12426      1.59722     -1.39738         0.008204      0.006824     -0.005320
      8.72369     -2.14681     -2.90685        -0.000413     -0.012499      0.013919
      7.35629    -10.56260     -2.90817        -0.014072     -0.022609      0.025949
      9.60704     -1.78780      8.70511        -0.002207     -0.011794      0.012218
      6.60584      2.14445      2.90091         0.002839      0.012558     -0.012441
      5.23844     -6.27133      2.89959         0.001023      0.013302     -0.014168
      4.35510     -6.63035     -8.71237        -0.010719      0.002168     -0.000162
      7.45539     -1.90884     -7.22963         0.004971      0.001645      0.007071
      6.08799    -10.32463     -7.23095         0.001333     -0.006715      0.007146
      8.33874     -1.54983      4.38233         0.000700     -0.003648      0.003447
      7.87414      1.90648      7.22369         0.002910      0.010911      0.000586
      6.50674     -6.50931      7.22238        -0.001424      0.005525     -0.003068
      5.62339     -6.86832     -4.38959        -0.000819      0.002433      0.000685
 -----------------------------------------------------------------------------------
    total drift:                               -0.000190      0.000090     -0.000034
```

## Frequencies at the wave vectors that the supercell holds, in THz

(−0.333, 0.333, 0.333): 0.60 0.71 0.80 0.87 0.90 0.95 1.04 1.09 1.16 1.19 1.20 1.31 1.41 1.47 1.51 1.58 1.58 1.72 1.76 1.78 1.91 1.98 2.00 2.03 2.14 2.25 2.38 2.41 2.74 2.80 2.98 3.10 3.33 3.43 3.45 3.60 3.77 4.11 4.20 4.22 4.33 4.38 4.50 4.53 4.58 4.60 4.68 4.71 4.75 4.80 4.91 4.99 5.03 5.11 5.26 5.30 5.34 5.41 5.42 5.45 5.53 5.59 5.64 5.66 5.77 5.89 6.25 6.34 6.56 6.78 7.07 7.14 9.18 9.31 9.37 9.50 9.51 9.70 9.73 9.83 9.97 10.08 10.19 10.42
